# The removal of one atom for S1: Zn3Ag2As2O9

Its self-consistent runs, the preliminary ones and those for corrections included. Energies and band edges depend on the cutoff and k-points, and different programs and functionals share no zero
| Program | Functional | Cutoff (eV) | Cell | Å³/atom | k-points | Energy (eV) | Pressure (GPa) | Largest force (eV/Å) |
| --- | --- | --- | --- | --- | --- | --- | --- | --- |
| VASP | r2scan+rvv10 | 600 | Ag2Zn2As2O9 | 13.151 | 10 | −150.19120 | −8.049 | 2.1889 |
| VASP | r2scan+rvv10 (spin) | 600 | Ag2Zn2As2O9 | 13.151 | 10 | −150.03890 | −7.570 | 1.9486 |
| VASP | r2scan+rvv10 (spin) | 600 | Ag2Zn2As2O9 | 13.151 | 10 | −150.04151 | −7.490 | 1.9350 |
| VASP | r2scan+rvv10 | 600 | Ag2Zn2As2O9 | 12.007 | 10 | −151.11234 | 0.105 | 0.0398 |
| VASP | r2scan+rvv10 | 600 | Ag2Zn2As2O9 | 14.234 | 10 | −149.85948 | −8.576 | 2.4857 |
| VASP | r2scan+rvv10 (spin) | 600 | Ag2Zn2As2O9 | 14.234 | 10 | −149.85947 | −8.566 | 2.4864 |
| VASP | r2scan+rvv10 (spin) | 600 | Ag2Zn2As2O9 | 14.234 | 10 | −149.85947 | −8.554 | 2.4842 |
| VASP | r2scan+rvv10 | 600 | Ag2Zn2As2O9 | 13.155 | 10 | −150.67235 | −0.056 | 0.0336 |
| VASP | r2scan+rvv10 | 600 | Ag2Zn2As2O9 | 12.029 | 10 | −151.11248 | 0.004 | 0.0100 |
| VASP | r2scan+rvv10 (spin) | 600 | Ag2Zn2As2O9 | 12.013 | 10 | −151.11811 | 0.154 | 0.0385 |
| VASP | r2scan+rvv10 (spin) | 600 | Ag2Zn2As2O9 | 12.032 | 10 | −151.11810 | −0.054 | 0.0199 |
| VASP | r2scan+rvv10 | 600 | Ag2Zn2As2O9 | 12.019 | 10 | −151.11258 | −0.032 | 0.0067 |
| VASP | r2scan+rvv10 | 600 | Ag2Zn2As2O9 | 12.019 | 26 | −151.11679 | 0.011 | 0.0089 |
| VASP | r2scan+rvv10 | 600 | Ag2Zn3As2O9 | 12.549 | 10 | −163.92589 | 0.022 | 0.0089 |
| VASP | r2scan+rvv10 | 600 | Ag2Zn3As2O9 | 12.549 | 26 | −163.93170 | 0.047 | 0.0088 |
| VASP | r2scan+rvv10 | 600 | Ag2Zn3As2O9 | 12.569 | 10 | −163.92562 | −0.060 | 0.0289 |
| VASP | r2scan+rvv10 | 600 | Ag2Zn3As2O9 | 12.569 | 26 | −163.93142 | −0.048 | 0.0318 |
